# Phonons of NaCl in DFT: Na2Cu4TeCl8

Calculated with VASP (r²SCAN+rVV10) and phonopy.

## The displacements

| Run | Atom | Displacement (Å) | Energy above the undisplaced cell (meV) | Restoring force over displacement (eV/Å²) | Electronic steps |
| --- | --- | --- | --- | --- | --- |
| 1 | Na 1 | 0.0107 −0.0053 −0.0160 | 0.41 | 2.487 | 12 |
| 2 | Cl 21 | 0.0107 −0.0053 −0.0160 | 0.62 | 3.051 | 11 |
| 3 | Na 1 | −0.0107 0.0053 0.0160 | 0.41 | 2.487 | 11 |
| 4 | Cl 21 | −0.0107 0.0053 0.0160 | 0.62 | 3.054 | 12 |

## The run that the report quotes

```
DAV:   6    -0.266175815115E+03    0.59342E-03   -0.98282E-05   552   0.591E-02    0.281E-02
DAV:   7    -0.266175953691E+03   -0.13858E-03   -0.57903E-06   344   0.127E-02    0.818E-03
DAV:   8    -0.266175884821E+03    0.68870E-04   -0.18220E-06   264   0.692E-03    0.326E-03
DAV:   9    -0.266175911348E+03   -0.26526E-04   -0.67208E-07   248   0.432E-03    0.160E-03
DAV:  10    -0.266175915162E+03   -0.38149E-05   -0.17328E-07   248   0.261E-03    0.744E-04
DAV:  11    -0.266175916758E+03   -0.15954E-05   -0.73317E-08   248   0.178E-03    0.310E-04
DAV:  12    -0.266175916479E+03    0.27883E-06   -0.44440E-08   248   0.117E-03
   1 F= -.26617592E+03 E0= -.26617592E+03  d E =-.924477E-14
```

```
  FREE ENERGIE OF THE ION-ELECTRON SYSTEM (eV)
  ---------------------------------------------------
  free  energy   TOTEN  =      -266.17591648 eV

  energy  without entropy=     -266.17591648  energy(sigma->0) =     -266.17591648
 POSITION                                       TOTAL-FORCE (eV/Angst)
 -----------------------------------------------------------------------------------
      0.00000     -0.00000      0.00000        -0.000974     -0.000254     -0.000096
     -0.00000     -8.32740     -2.77580        -0.008737      0.000831      0.002381
      0.00000     -5.55160     -0.00000         0.001112     -0.001268     -0.001970
      5.55160     -5.55160     -5.55160         0.000604      0.001341     -0.000343
     -0.00000    -11.10320      0.00000         0.000594      0.001364     -0.000330
      2.77580    -11.10320     -2.77580        -0.001728      0.004191      0.002574
      2.77580     -8.32740      0.00000        -0.001678      0.000852      0.013087
      8.32740     -8.32740     -5.55160         0.000902     -0.000124     -0.000764
      2.77580    -13.87900      0.00000         0.000917      0.000528      0.000061
      2.77580    -11.10320      2.77580         0.000024      0.000166     -0.001070
      5.55160    -11.10320      0.00000        -0.000461     -0.000534      0.000668
     -2.77580    -11.10320      2.77580         0.000031     -0.001627     -0.000095
      2.77580     -8.32740     -5.55160        -0.001753      0.000878      0.011680
      2.77580     -5.55160     -2.77580        -0.001705      0.004268      0.002529
      5.55160     -8.32740     -2.77580        -0.008221      0.000860      0.002468
      0.00000    -13.87900      2.77580        -0.000979     -0.000241     -0.000096
      5.55160    -13.87899     -2.77580        -0.000470     -0.000523      0.000663
     -2.77580     -8.32740      0.00000         0.000924     -0.000126     -0.000751
      0.00000     -8.32740      2.77580         0.001103     -0.001253     -0.001985
      8.32740    -11.10320     -2.77580         0.000909      0.000530      0.000061
      2.76511     -8.32205     -2.75976         0.032934     -0.016263     -0.048807
      2.77580     -5.55160     -0.00000         0.000325      0.004281      0.004002
      2.77580    -13.87899     -2.77580        -0.000178      0.000197     -0.000164
      2.77580    -11.10320      0.00000         0.000300     -0.002467      0.001415
      2.77580     -8.32740      2.77580        -0.000210      0.000114      0.001188
      5.55160     -8.32740      0.00000         0.001971     -0.000281      0.000364
      5.55160    -16.65479     -2.77580         0.002008     -0.000264      0.000392
     -0.00000     -5.55160     -2.77580        -0.002601      0.003042     -0.001233
     -0.00000     -2.77580      0.00000         0.000037      0.000196      0.000644
      0.00000    -11.10320     -2.77580        -0.000570     -0.001670     -0.000983
     -2.77580     -8.32740      2.77580         0.000329      0.004178      0.003944
      5.55160    -11.10320     -2.77580        -0.002579      0.002990     -0.001218
      5.55160     -5.55160     -2.77580        -0.000596     -0.001677     -0.000983
     -0.00000    -11.10320      2.77580         0.000024      0.000212      0.000649
      2.77580    -13.87900      2.77580        -0.000207      0.000124      0.001175
      2.77580     -5.55160     -5.55160         0.000300     -0.002440      0.001434
      2.77580     -2.77580     -2.77580        -0.000176      0.000161     -0.000167
      5.55160     -8.32740     -5.55160        -0.005096     -0.000044      0.005011
      2.77580    -16.65479      0.00000        -0.001196     -0.000181     -0.000506
     -0.00000     -8.32740      0.00000        -0.005235     -0.000064      0.005171
 -----------------------------------------------------------------------------------
    total drift:                               -0.000562      0.000558     -0.000247
```

## Frequencies at the wave vectors that the supercell holds, in THz

(−0.400, −0.300, −0.100): 2.48 2.81 4.93 5.28 5.89 6.35

(−0.000, 0.500, 0.500): 2.58 2.58 4.32 5.88 5.88 6.28

(0.100, −0.050, −0.350): 3.03 3.71 4.63 4.93 5.45 6.92

(0.200, 0.400, −0.200): 3.30 4.06 4.14 5.51 5.92 6.04

(0.500, −0.250, 0.250): 3.65 3.65 4.56 5.13 6.08 6.08

Further known sources of error: the phonons' missing dipole–dipole term.
